# Thermal expansion and heat capacity: Li20Zr2Ti, polymorph S5

Li20Zr2Ti is treated as an alloy, with no charges.

Thermal expansion and heat capacity of polymorph S5, from harmonic phonons in the learned potential
| At 300 K | Value | Error bar | The bar covers |
| --- | --- | --- | --- |
| Volume expansion, first order (10⁻⁶/K) | 55.4 | ±913.4 | supercell, mesh and strain; the two theories |
| Volume expansion, quasi-harmonic over volume (10⁻⁶/K) | 968.8 | ±966.4 | the two theories; the fit's range |
| Grüneisen parameter, αBV/Cv | 0.53 | ±8.77 | supercell, mesh and strain; the two theories |
| Cp (J/(K mol of atoms)) | 22.90 | ±6.92 | supercell, mesh and strain; the expansion's bar |
| Vibrational entropy (J/(K mol of atoms)) | 27.37 | ±0.01 | supercell, mesh and strain |
| Static bulk modulus (GPa) | 17.7 | ±0.1 | supercell, mesh and strain |
| Bulk modulus, quasi-harmonic over volume (GPa) | 3.3 | ±0.7 | the fit's range |
| Cp (J/(g K)) | 1.427 | ±0.431 | supercell, mesh and strain; the expansion's bar |
| Debye temperature of the hot limit, from the mean square frequency (K) | 419 | not calculated | nothing |

Linear expansion of S5 at 300 K, to first order (10⁻⁶/K)
| Run | Along a | Along b | Along c | Least principal value | Middle | Greatest |
| --- | --- | --- | --- | --- | --- | --- |
| Main | 19.1 | 7.6 | 28.7 | 7.6 | 19.1 | 28.8 |
| Repeated with other settings | 19.2 | 7.9 | 28.6 | 7.9 | 19.2 | 28.6 |

Against temperature
| T (K) | Volume expansion, first order (10⁻⁶/K) | Volume expansion, quasi-harmonic over volume (10⁻⁶/K) | Cp, first order (J/(g K)) | Bulk modulus, quasi-harmonic over volume (GPa) |
| --- | --- | --- | --- | --- |
| 100 | 22.9 | 51.1 | 0.774 | 12.3 |
| 200 | 47.4 | 175.7 | 1.272 | 8.8 |
| 300 | 55.4 | 968.8 | 1.427 | 3.3 |
| 400 | 58.7 | none | 1.492 | none |
| 600 | 61.1 | none | 1.548 | none |
| 900 | 62.3 | none | 1.586 | none |

Sources of the error bar on the first-order volume expansion of S5, added in quadrature
| Source | Arithmetic | Change (10⁻⁶/K) |
| --- | --- | --- |
| supercell, mesh and strain | 55.68 − 55.42 | 0.26 |
| the two theories | 968.80 − 55.42 | 913.38 |

Limits and warnings
No bar covers anharmonicity beyond the quasi-harmonic level or the functional's error.
Even at 100 K the two routes give 22.9 and 51.1 × 10⁻⁶/K for S5, so their difference may be partly numerical.
For Li in S5 44% of the rms force isn't harmonic at 600 K, so that element's motion is rough from there.
Values above room temperature assume that the phase survives. The electrons' heat capacity is left out.

Wall time and hardware
The relaxation and the phonons at rest, under strain and at each volume, with their tests, in the learned potential, for S5 (46 atoms in the cell): 243 s on one H100 and 20 CPU cores, both shared with up to five other calculations.
